# Thermal expansion and heat capacity: ErAs3O9, polymorph S6

The nominal charges in ErAs3O9 are Er +3, As +5 and O -2.

Thermal expansion and heat capacity of polymorph S6, from harmonic phonons in the learned potential
| At 300 K | Value | Error bar | The bar covers |
| --- | --- | --- | --- |
| Volume expansion, first order (10⁻⁶/K) | 12.6 | ±0.3 | supercell, mesh and strain; the two theories; the potential against DFT |
| Volume expansion, quasi-harmonic over volume (10⁻⁶/K) | 12.5 | ±0.6 | the two theories; the fit's range; the potential against DFT |
| Grüneisen parameter, αBV/Cv | 0.57 | ±0.03 | supercell, mesh and strain; the two theories; the potential against DFT |
| Cp (J/(K mol of atoms)) | 16.83 | ±0.01 | supercell, mesh and strain; the expansion's bar |
| Vibrational entropy (J/(K mol of atoms)) | 15.26 | ±0.37 | supercell, mesh and strain; the potential against DFT |
| Static bulk modulus (GPa) | 112.5 | ±3.3 | supercell, mesh and strain; the potential against DFT |
| Bulk modulus, quasi-harmonic over volume (GPa) | 108.6 | ±3.2 | the fit's range; the potential against DFT |
| Cp (J/(g K)) | 0.408 | ±0.001 | supercell, mesh and strain; the expansion's bar |
| Debye temperature of the hot limit, from the mean square frequency (K) | 943 | not calculated | nothing |

Linear expansion of S6 at 300 K, to first order (10⁻⁶/K)
| Run | Along a | Along b | Along c | Least principal value | Middle | Greatest |
| --- | --- | --- | --- | --- | --- | --- |
| Main | 4.2 | 4.2 | 4.3 | 4.2 | 4.2 | 4.3 |
| Repeated with other settings | 4.2 | 4.2 | 4.3 | 4.2 | 4.2 | 4.3 |

Against temperature
| T (K) | Volume expansion, first order (10⁻⁶/K) | Volume expansion, quasi-harmonic over volume (10⁻⁶/K) | Cp, first order (J/(g K)) | Bulk modulus, quasi-harmonic over volume (GPa) |
| --- | --- | --- | --- | --- |
| 100 | 3.9 | 3.7 | 0.135 | 110.3 |
| 200 | 9.0 | 8.7 | 0.295 | 109.5 |
| 300 | 12.6 | 12.5 | 0.408 | 108.6 |
| 400 | 14.8 | 14.8 | 0.476 | 107.6 |
| 600 | 16.8 | 17.2 | 0.543 | 105.5 |
| 900 | 18.0 | 18.9 | 0.581 | 102.2 |

Sources of the error bar on the first-order volume expansion of S6, added in quadrature
| Source | Arithmetic | Change (10⁻⁶/K) |
| --- | --- | --- |
| supercell, mesh and strain | 12.66 − 12.59 | 0.07 |
| the two theories | 12.49 − 12.59 | −0.10 |
| the potential against DFT | 12.59 × (1.03²/1.08 − 1) | −0.22 |

Limits and warnings
No bar covers anharmonicity beyond the quasi-harmonic level or the functional's error. The test against DFT enters only as overall ratios of the forces in a fixed cell, and strains nothing, so the potential's error can be far over these bars, most of all in the bulk modulus.
No separate long-range electric term is added to the phonons, so the splitting of longitudinal from transverse optical modes is missing at Γ and rough near it.
Values above room temperature assume that the phase survives.

Wall time and hardware
The relaxation and the phonons at rest, under strain and at each volume, with their tests, in the learned potential, for S6 (52 atoms in the cell): 266 s on one H100 and 20 CPU cores, both shared with up to five other calculations.


The route over volume fits a parabola to the phonons' free energy and entropy. On the same volumes, other polynomials give:
| T (K) | Fit | Volume expansion (10⁻⁶/K) | Bulk modulus (GPa) |
| --- | --- | --- | --- |
| 300 | Parabola, as above | 12.5 | 108.6 |
| 300 | Cubic | 11.8 | 110.3 |
| 300 | Quartic | 11.6 | 110.2 |
So these quasi-harmonic values hang on the fit's order, which no bar covers. The higher orders also follow the noise more, so they
  don't replace the parabola's.